# Tests for magnetic moments: Na2Li2TiSiF12

The nominal charges in Na2Li2TiSiF12 are Na +1, Li +1, Ti +4, Si +4 and F -1.

Our DFT code, spin-polarised r²SCAN, polymorph F1 (state F1-2), seeded moments: parallel (some lines and columns)
Crystal: 18 atoms, lattice volume = 203.656 Å³
Starting moments: Σ|m| = 18 μB on 18 of 18 sites
SCF iter   1: F=-16116.312194 eV  dr2=1.77e2  M=6.000 μB ∫|m|=6.740 μB
SCF iter   2: F=-16263.653181 eV  dr2=2.23e1  M=0.000 μB ∫|m|=1.566 μB
SCF iter  10: F=-16274.820501 eV  dr2=1.57e-4  M=0.000 μB ∫|m|=0.073 μB
SCF iter  18: F=-16274.820961 eV  dr2=1.51e-10  M=0.000 μB ∫|m|=0.000 μB
SCF converged after 18 iterations
Magnetization: 0.0000 μB (62.0000 up, 62.0000 down)
Absolute magnetization: 0.0000 μB (∫|ρ↑−ρ↓|, with the PAW one-centre terms)
E sigma→0 (E₀):  -16274.820961 eV

Our DFT code, spin-polarised r²SCAN, polymorph F1 (state F1-2), seeded moments: opposed 1 (some lines and columns)
Crystal: 18 atoms, lattice volume = 203.656 Å³
Starting moments: Σ|m| = 18 μB on 18 of 18 sites
SCF iter   1: F=-16166.568723 eV  dr2=1.24e2  M=1.733 μB ∫|m|=6.236 μB
SCF iter   2: F=-16270.266285 eV  dr2=1.15e1  M=0.000 μB ∫|m|=2.239 μB
SCF iter  10: F=-16274.820472 eV  dr2=1.16e-4  M=0.000 μB ∫|m|=0.059 μB
SCF iter  18: F=-16274.820961 eV  dr2=8.75e-11  M=0.000 μB ∫|m|=0.000 μB
SCF converged after 18 iterations
Magnetization: 0.0000 μB (62.0000 up, 62.0000 down)
Absolute magnetization: 0.0000 μB (∫|ρ↑−ρ↓|, with the PAW one-centre terms)
E sigma→0 (E₀):  -16274.820961 eV

Our DFT code, spin-polarised r²SCAN, polymorph F1 (state F1-2), seeded moments: opposed 2 (some lines and columns)
Crystal: 18 atoms, lattice volume = 203.656 Å³
Starting moments: Σ|m| = 18 μB on 18 of 18 sites
SCF iter   1: F=-16158.208263 eV  dr2=1.32e2  M=-1.883 μB ∫|m|=6.290 μB
SCF iter   2: F=-16270.140732 eV  dr2=1.19e1  M=0.000 μB ∫|m|=2.121 μB
SCF iter  10: F=-16274.820492 eV  dr2=1.25e-4  M=0.000 μB ∫|m|=0.058 μB
SCF iter  18: F=-16274.820961 eV  dr2=8.60e-11  M=0.000 μB ∫|m|=0.000 μB
SCF converged after 18 iterations
Magnetization: 0.0000 μB (62.0000 up, 62.0000 down)
Absolute magnetization: 0.0000 μB (∫|ρ↑−ρ↓|, with the PAW one-centre terms)
E sigma→0 (E₀):  -16274.820961 eV

Our DFT code, spin-polarised r²SCAN, polymorph F2 (state S19), seeded moments: parallel (some lines and columns)
Crystal: 54 atoms, lattice volume = 612.272 Å³
Starting moments: Σ|m| = 54 μB on 54 of 54 sites
SCF iter   1: F=-48401.467764 eV  dr2=4.74e2  M=18.000 μB ∫|m|=19.982 μB
SCF iter   2: F=-48793.338470 eV  dr2=6.25e1  M=0.000 μB ∫|m|=4.704 μB
SCF iter  10: F=-48824.418061 eV  dr2=3.22e-4  M=0.000 μB ∫|m|=0.211 μB
SCF iter  18: F=-48824.419324 eV  dr2=2.42e-10  M=0.000 μB ∫|m|=0.000 μB
SCF converged after 18 iterations
Magnetization: 0.0000 μB (186.0000 up, 186.0000 down)
Absolute magnetization: 0.0000 μB (∫|ρ↑−ρ↓|, with the PAW one-centre terms)
E sigma→0 (E₀):  -48824.419324 eV

Our DFT code, spin-polarised r²SCAN, polymorph F2 (state S19), seeded moments: opposed 1 (some lines and columns)
Crystal: 54 atoms, lattice volume = 612.272 Å³
Starting moments: Σ|m| = 54 μB on 54 of 54 sites
SCF iter   1: F=-48441.441697 eV  dr2=4.31e2  M=-2.158 μB ∫|m|=19.529 μB
SCF iter   2: F=-48810.145184 eV  dr2=3.61e1  M=0.000 μB ∫|m|=6.135 μB
SCF iter  10: F=-48824.418438 eV  dr2=2.31e-4  M=0.000 μB ∫|m|=0.154 μB
SCF iter  19: F=-48824.419324 eV  dr2=4.76e-11  M=0.000 μB ∫|m|=0.000 μB
SCF converged after 19 iterations
Magnetization: 0.0000 μB (186.0000 up, 186.0000 down)
Absolute magnetization: 0.0000 μB (∫|ρ↑−ρ↓|, with the PAW one-centre terms)
E sigma→0 (E₀):  -48824.419324 eV

Our DFT code, spin-polarised r²SCAN, polymorph F2 (state S19), seeded moments: opposed 2 (some lines and columns)
Crystal: 54 atoms, lattice volume = 612.272 Å³
Starting moments: Σ|m| = 54 μB on 54 of 54 sites
SCF iter   1: F=-48456.050403 eV  dr2=4.16e2  M=2.227 μB ∫|m|=19.006 μB
SCF iter   2: F=-48810.405886 eV  dr2=3.57e1  M=0.000 μB ∫|m|=5.954 μB
SCF iter  10: F=-48824.419114 eV  dr2=3.70e-4  M=0.000 μB ∫|m|=0.144 μB
SCF iter  19: F=-48824.419324 eV  dr2=6.32e-11  M=0.000 μB ∫|m|=0.000 μB
SCF converged after 19 iterations
Magnetization: 0.0000 μB (186.0000 up, 186.0000 down)
Absolute magnetization: 0.0000 μB (∫|ρ↑−ρ↓|, with the PAW one-centre terms)
E sigma→0 (E₀):  -48824.419324 eV

Our DFT code, spin-polarised r²SCAN, polymorph F3 (state S20), seeded moments: parallel (some lines and columns)
Crystal: 18 atoms, lattice volume = 204.422 Å³
Starting moments: Σ|m| = 18 μB on 18 of 18 sites
SCF iter   1: F=-16119.545478 eV  dr2=1.74e2  M=6.000 μB ∫|m|=6.664 μB
SCF iter   2: F=-16264.069705 eV  dr2=2.15e1  M=0.000 μB ∫|m|=1.571 μB
SCF iter  10: F=-16274.803490 eV  dr2=1.10e-4  M=0.000 μB ∫|m|=0.069 μB
SCF iter  18: F=-16274.803891 eV  dr2=1.60e-10  M=0.000 μB ∫|m|=0.000 μB
SCF converged after 18 iterations
Magnetization: 0.0000 μB (62.0000 up, 62.0000 down)
Absolute magnetization: 0.0000 μB (∫|ρ↑−ρ↓|, with the PAW one-centre terms)
E sigma→0 (E₀):  -16274.803891 eV

Our DFT code, spin-polarised r²SCAN, polymorph F3 (state S20), seeded moments: opposed 1 (some lines and columns)
Crystal: 18 atoms, lattice volume = 204.422 Å³
Starting moments: Σ|m| = 18 μB on 18 of 18 sites
SCF iter   1: F=-16086.835842 eV  dr2=2.06e2  M=-2.206 μB ∫|m|=6.810 μB
SCF iter   2: F=-16268.839900 eV  dr2=1.42e1  M=0.000 μB ∫|m|=2.173 μB
SCF iter  10: F=-16274.803443 eV  dr2=1.15e-4  M=0.000 μB ∫|m|=0.057 μB
SCF iter  18: F=-16274.803891 eV  dr2=1.07e-10  M=0.000 μB ∫|m|=0.000 μB
SCF converged after 18 iterations
Magnetization: 0.0000 μB (62.0000 up, 62.0000 down)
Absolute magnetization: 0.0000 μB (∫|ρ↑−ρ↓|, with the PAW one-centre terms)
E sigma→0 (E₀):  -16274.803891 eV

Our DFT code, spin-polarised r²SCAN, polymorph F3 (state S20), seeded moments: opposed 2 (some lines and columns)
Crystal: 18 atoms, lattice volume = 204.422 Å³
Starting moments: Σ|m| = 18 μB on 18 of 18 sites
SCF iter   1: F=-16102.463635 eV  dr2=1.91e2  M=4.000 μB ∫|m|=6.966 μB
SCF iter   2: F=-16269.174380 eV  dr2=1.36e1  M=0.000 μB ∫|m|=1.956 μB
SCF iter  10: F=-16274.803430 eV  dr2=1.34e-4  M=0.000 μB ∫|m|=0.057 μB
SCF iter  18: F=-16274.803891 eV  dr2=1.12e-10  M=0.000 μB ∫|m|=0.000 μB
SCF converged after 18 iterations
Magnetization: 0.0000 μB (62.0000 up, 62.0000 down)
Absolute magnetization: 0.0000 μB (∫|ρ↑−ρ↓|, with the PAW one-centre terms)
E sigma→0 (E₀):  -16274.803891 eV

Our DFT code, spin-polarised r²SCAN, polymorph S34, seeded moments: parallel (some lines and columns)
Crystal: 36 atoms, lattice volume = 408.427 Å³
Starting moments: Σ|m| = 36 μB on 36 of 36 sites
SCF iter   1: F=-32033.397424 eV  dr2=5.60e2  M=12.000 μB ∫|m|=13.409 μB
SCF iter   2: F=-32534.986210 eV  dr2=3.38e1  M=0.000 μB ∫|m|=3.284 μB
SCF iter  10: F=-32549.581803 eV  dr2=5.48e-4  M=0.000 μB ∫|m|=0.106 μB
SCF iter  18: F=-32549.582425 eV  dr2=7.95e-11  M=0.000 μB ∫|m|=0.000 μB
SCF converged after 18 iterations
Magnetization: 0.0000 μB (124.0000 up, 124.0000 down)
Absolute magnetization: 0.0000 μB (∫|ρ↑−ρ↓|, with the PAW one-centre terms)
E sigma→0 (E₀):  -32549.582425 eV

Our DFT code, spin-polarised r²SCAN, polymorph S34, seeded moments: opposed 1 (some lines and columns)
Crystal: 36 atoms, lattice volume = 408.427 Å³
Starting moments: Σ|m| = 36 μB on 36 of 36 sites
SCF iter   1: F=-31834.299045 eV  dr2=7.65e2  M=-3.343 μB ∫|m|=14.057 μB
SCF iter   2: F=-32511.561825 eV  dr2=7.60e1  M=0.000 μB ∫|m|=4.091 μB
SCF iter  10: F=-32549.581164 eV  dr2=2.72e-3  M=0.000 μB ∫|m|=0.113 μB
SCF iter  19: F=-32549.582425 eV  dr2=2.14e-10  M=0.000 μB ∫|m|=0.000 μB
SCF converged after 19 iterations
Magnetization: 0.0000 μB (124.0000 up, 124.0000 down)
Absolute magnetization: 0.0000 μB (∫|ρ↑−ρ↓|, with the PAW one-centre terms)
E sigma→0 (E₀):  -32549.582425 eV

Our DFT code, spin-polarised r²SCAN, polymorph S34, seeded moments: opposed 2 (some lines and columns)
Crystal: 36 atoms, lattice volume = 408.427 Å³
Starting moments: Σ|m| = 36 μB on 36 of 36 sites
SCF iter   1: F=-31718.372298 eV  dr2=8.84e2  M=-2.025 μB ∫|m|=13.759 μB
SCF iter   2: F=-32526.832749 eV  dr2=4.82e1  M=0.000 μB ∫|m|=3.944 μB
SCF iter  10: F=-32549.582047 eV  dr2=4.81e-4  M=0.000 μB ∫|m|=0.058 μB
SCF iter  18: F=-32549.582425 eV  dr2=2.04e-10  M=0.000 μB ∫|m|=0.000 μB
SCF converged after 18 iterations
Magnetization: 0.0000 μB (124.0000 up, 124.0000 down)
Absolute magnetization: 0.0000 μB (∫|ρ↑−ρ↓|, with the PAW one-centre terms)
E sigma→0 (E₀):  -32549.582425 eV

Our DFT code, spin-polarised r²SCAN, polymorph S35, seeded moments: parallel (some lines and columns)
Crystal: 36 atoms, lattice volume = 408.577 Å³
Starting moments: Σ|m| = 36 μB on 36 of 36 sites
SCF iter   1: F=-32026.300242 eV  dr2=5.67e2  M=12.000 μB ∫|m|=13.415 μB
SCF iter   2: F=-32534.833042 eV  dr2=3.41e1  M=0.000 μB ∫|m|=3.288 μB
SCF iter  10: F=-32549.582777 eV  dr2=5.38e-4  M=0.000 μB ∫|m|=0.105 μB
SCF iter  18: F=-32549.583355 eV  dr2=7.81e-11  M=0.000 μB ∫|m|=0.000 μB
SCF converged after 18 iterations
Magnetization: 0.0000 μB (124.0000 up, 124.0000 down)
Absolute magnetization: 0.0000 μB (∫|ρ↑−ρ↓|, with the PAW one-centre terms)
E sigma→0 (E₀):  -32549.583355 eV

Our DFT code, spin-polarised r²SCAN, polymorph S35, seeded moments: opposed 1 (some lines and columns)
Crystal: 36 atoms, lattice volume = 408.577 Å³
Starting moments: Σ|m| = 36 μB on 36 of 36 sites
SCF iter   1: F=-31843.479480 eV  dr2=7.56e2  M=1.106 μB ∫|m|=14.025 μB
SCF iter   2: F=-32531.093187 eV  dr2=4.03e1  M=0.000 μB ∫|m|=4.209 μB
SCF iter  10: F=-32549.582817 eV  dr2=3.81e-4  M=0.000 μB ∫|m|=0.091 μB
SCF iter  19: F=-32549.583355 eV  dr2=3.54e-11  M=0.000 μB ∫|m|=0.000 μB
SCF converged after 19 iterations
Magnetization: 0.0000 μB (124.0000 up, 124.0000 down)
Absolute magnetization: 0.0000 μB (∫|ρ↑−ρ↓|, with the PAW one-centre terms)
E sigma→0 (E₀):  -32549.583355 eV

Our DFT code, spin-polarised r²SCAN, polymorph S35, seeded moments: opposed 2 (some lines and columns)
Crystal: 36 atoms, lattice volume = 408.577 Å³
Starting moments: Σ|m| = 36 μB on 36 of 36 sites
SCF iter   1: F=-31850.012889 eV  dr2=7.48e2  M=0.534 μB ∫|m|=13.796 μB
SCF iter   2: F=-32531.303026 eV  dr2=4.01e1  M=0.000 μB ∫|m|=3.948 μB
SCF iter  10: F=-32549.582822 eV  dr2=3.83e-4  M=0.000 μB ∫|m|=0.091 μB
SCF iter  18: F=-32549.583355 eV  dr2=1.77e-10  M=0.000 μB ∫|m|=0.000 μB
SCF converged after 18 iterations
Magnetization: 0.0000 μB (124.0000 up, 124.0000 down)
Absolute magnetization: 0.0000 μB (∫|ρ↑−ρ↓|, with the PAW one-centre terms)
E sigma→0 (E₀):  -32549.583355 eV

Our DFT code, spin-polarised r²SCAN, polymorph S45, seeded moments: parallel (some lines and columns)
Crystal: 54 atoms, lattice volume = 610.125 Å³
Starting moments: Σ|m| = 54 μB on 54 of 54 sites
SCF iter   1: F=-48396.588947 eV  dr2=4.77e2  M=18.000 μB ∫|m|=19.981 μB
SCF iter   2: F=-48793.046218 eV  dr2=6.30e1  M=0.000 μB ∫|m|=4.716 μB
SCF iter  10: F=-48824.346383 eV  dr2=3.74e-4  M=0.000 μB ∫|m|=0.214 μB
SCF iter  18: F=-48824.347683 eV  dr2=2.69e-10  M=0.000 μB ∫|m|=0.000 μB
SCF converged after 18 iterations
Magnetization: 0.0000 μB (186.0000 up, 186.0000 down)
Absolute magnetization: 0.0000 μB (∫|ρ↑−ρ↓|, with the PAW one-centre terms)
E sigma→0 (E₀):  -48824.347683 eV

Our DFT code, spin-polarised r²SCAN, polymorph S45, seeded moments: opposed 1 (some lines and columns)
Crystal: 54 atoms, lattice volume = 610.125 Å³
Starting moments: Σ|m| = 54 μB on 54 of 54 sites
SCF iter   1: F=-48485.413395 eV  dr2=3.84e2  M=-9.062 μB ∫|m|=19.150 μB
SCF iter   2: F=-48810.764506 eV  dr2=3.46e1  M=0.000 μB ∫|m|=6.194 μB
SCF iter  10: F=-48824.346744 eV  dr2=1.81e-4  M=0.000 μB ∫|m|=0.160 μB
SCF iter  19: F=-48824.347683 eV  dr2=5.05e-11  M=0.000 μB ∫|m|=0.000 μB
SCF converged after 19 iterations
Magnetization: 0.0000 μB (186.0000 up, 186.0000 down)
Absolute magnetization: 0.0000 μB (∫|ρ↑−ρ↓|, with the PAW one-centre terms)
E sigma→0 (E₀):  -48824.347683 eV

Our DFT code, spin-polarised r²SCAN, polymorph S45, seeded moments: opposed 2 (some lines and columns)
Crystal: 54 atoms, lattice volume = 610.125 Å³
Starting moments: Σ|m| = 54 μB on 54 of 54 sites
SCF iter   1: F=-48488.443050 eV  dr2=3.81e2  M=-0.784 μB ∫|m|=18.566 μB
SCF iter   2: F=-48810.750611 eV  dr2=3.48e1  M=0.000 μB ∫|m|=6.000 μB
SCF iter  10: F=-48824.346722 eV  dr2=1.84e-4  M=0.000 μB ∫|m|=0.165 μB
SCF iter  19: F=-48824.347683 eV  dr2=4.68e-11  M=0.000 μB ∫|m|=0.000 μB
SCF converged after 19 iterations
Magnetization: 0.0000 μB (186.0000 up, 186.0000 down)
Absolute magnetization: 0.0000 μB (∫|ρ↑−ρ↓|, with the PAW one-centre terms)
E sigma→0 (E₀):  -48824.347683 eV

Our DFT code, spin-polarised r²SCAN, polymorph S51, seeded moments: parallel (some lines and columns)
Crystal: 36 atoms, lattice volume = 400.751 Å³
Starting moments: Σ|m| = 36 μB on 36 of 36 sites
SCF iter   1: F=-32251.233572 eV  dr2=3.33e2  M=12.000 μB ∫|m|=13.349 μB
SCF iter   2: F=-32536.802889 eV  dr2=2.94e1  M=0.000 μB ∫|m|=3.168 μB
SCF iter  10: F=-32549.541270 eV  dr2=4.11e-4  M=0.000 μB ∫|m|=0.104 μB
SCF iter  18: F=-32549.542035 eV  dr2=1.64e-10  M=0.000 μB ∫|m|=0.000 μB
SCF converged after 18 iterations
Magnetization: 0.0000 μB (124.0000 up, 124.0000 down)
Absolute magnetization: 0.0000 μB (∫|ρ↑−ρ↓|, with the PAW one-centre terms)
E sigma→0 (E₀):  -32549.542035 eV

Our DFT code, spin-polarised r²SCAN, polymorph S51, seeded moments: opposed 1 (some lines and columns)
Crystal: 36 atoms, lattice volume = 400.751 Å³
Starting moments: Σ|m| = 36 μB on 36 of 36 sites
SCF iter   1: F=-32265.485972 eV  dr2=3.18e2  M=-2.179 μB ∫|m|=14.070 μB
SCF iter   2: F=-32529.071504 eV  dr2=4.06e1  M=0.000 μB ∫|m|=3.971 μB
SCF iter  10: F=-32549.540494 eV  dr2=2.38e-4  M=0.000 μB ∫|m|=0.173 μB
SCF iter  18: F=-32549.542035 eV  dr2=4.57e-10  M=0.000 μB ∫|m|=0.000 μB
SCF converged after 18 iterations
Magnetization: 0.0000 μB (124.0000 up, 124.0000 down)
Absolute magnetization: 0.0000 μB (∫|ρ↑−ρ↓|, with the PAW one-centre terms)
E sigma→0 (E₀):  -32549.542035 eV

Our DFT code, spin-polarised r²SCAN, polymorph S51, seeded moments: opposed 2 (some lines and columns)
Crystal: 36 atoms, lattice volume = 400.751 Å³
Starting moments: Σ|m| = 36 μB on 36 of 36 sites
SCF iter   1: F=-32256.336724 eV  dr2=3.27e2  M=3.672 μB ∫|m|=13.864 μB
SCF iter   2: F=-32538.197317 eV  dr2=2.70e1  M=0.000 μB ∫|m|=3.934 μB
SCF iter  10: F=-32549.541035 eV  dr2=2.37e-4  M=0.000 μB ∫|m|=0.114 μB
SCF iter  18: F=-32549.542035 eV  dr2=2.17e-10  M=0.000 μB ∫|m|=0.000 μB
SCF converged after 18 iterations
Magnetization: 0.0000 μB (124.0000 up, 124.0000 down)
Absolute magnetization: 0.0000 μB (∫|ρ↑−ρ↓|, with the PAW one-centre terms)
E sigma→0 (E₀):  -32549.542035 eV
